# A search for the whole electrode reaction for F1-1: K2Ti3Al4SN8

Its self-consistent runs, the preliminary ones and those for corrections included. Energies and band edges depend on the cutoff and k-points, and different programs and functionals share no zero
| Program | Functional | Cutoff (eV) | Cell | Å³/atom | k-points | Energy (eV) | Pressure (GPa) | Largest force (eV/Å) |
| --- | --- | --- | --- | --- | --- | --- | --- | --- |
| VASP | r2scan+rvv10 (spin) | 500 | N4 | 22.291 | 15 | −36.05273 |  | 0.8849 |
| VASP | r2scan+rvv10 | 600 | N4 | 20.298 | 9 | −36.10098 | 0.019 | 0.0264 |
| VASP | r2scan+rvv10 | 600 | N4 | 20.013 | 9 | −36.10137 | 0.050 | 0.0315 |
| VASP | r2scan+rvv10 | 600 | N4 | 20.013 | 39 | −36.10162 | −0.013 | 0.0309 |
| VASP | r2scan+rvv10 (spin) | 500 | Al2N2 | 10.408 | 21 | −38.05245 |  | 0.0016 |
| VASP | r2scan+rvv10 | 600 | Al2N2 | 10.348 | 15 | −38.04971 | 0.057 | 0.0006 |
| VASP | r2scan+rvv10 | 600 | Al2N2 | 10.348 | 56 | −38.05494 | 0.065 | 0.0033 |
| VASP | r2scan+rvv10 (spin) | 500 | K2S1 | 33.554 | 8 | −27.95380 |  | 0.0000 |
| VASP | r2scan+rvv10 | 600 | K2S1 | 33.127 | 4 | −27.95543 | −0.007 | 0.0000 |
| VASP | r2scan+rvv10 | 600 | K2S1 | 33.127 | 16 | −27.95794 | 0.028 | 0.0000 |
| VASP | r2scan+rvv10 (spin) | 500 | Ti8N9 | 9.899 | 18 | −233.16408 |  | 0.4894 |
| VASP | r2scan+rvv10 | 600 | Ti8N9 | 9.785 | 31 | −233.29630 | 0.032 | 0.0178 |
| VASP | r2scan+rvv10 (spin) | 500 | Ti8N9 | 9.785 | 74 | −233.20697 |  | 0.0440 |
| VASP | r2scan+rvv10 | 500 | Ti8N9 | 9.785 | 74 | −233.20697 |  | 0.0424 |
| VASP | r2scan+rvv10 | 600 | Ti8N9 | 9.785 | 146 | −233.30367 | 0.005 | 0.0465 |
| VASP | r2scan+rvv10 (spin) | 500 | Li2S1 | 15.193 | 10 | −20.48585 |  | 0.0000 |
| VASP | r2scan+rvv10 | 600 | Li2S1 | 15.218 | 8 | −20.48852 | 0.004 | 0.0000 |
| VASP | r2scan+rvv10 | 600 | Li2S1 | 15.218 | 22 | −20.49586 | −0.152 | 0.0000 |
| VASP | r2scan+rvv10 (spin) | 500 | Ti1N1 | 9.537 | 16 | −27.94868 |  | 0.0000 |
| VASP | r2scan+rvv10 | 600 | Ti1N1 | 9.415 | 47 | −27.94962 | 0.176 | 0.0000 |
| VASP | r2scan+rvv10 (spin) | 500 | Ti1N1 | 9.415 | 84 | −27.94027 |  | 0.0000 |
| VASP | r2scan+rvv10 | 500 | Ti1N1 | 9.415 | 84 | −27.94027 |  | 0.0000 |
| VASP | r2scan+rvv10 | 600 | Ti1N1 | 9.415 | 195 | −27.94823 | 0.200 | 0.0000 |
| VASP | r2scan+rvv10 (spin) | 500 | Li24Al8N16 | 8.703 | 4 | −343.78585 |  | 0.0313 |
| VASP | r2scan+rvv10 | 600 | Li24Al8N16 | 8.687 | 3 | −343.89064 | 0.006 | 0.0041 |
| VASP | r2scan+rvv10 | 600 | Li24Al8N16 | 8.687 | 8 | −343.89759 | 0.010 | 0.0041 |
| VASP | r2scan+rvv10 (spin) | 500 | K1 | 78.046 | 8 | −8.09404 |  | 0.0000 |
| VASP | r2scan+rvv10 (spin) | 600 | K1 | 75.119 | 16 | −8.14689 | 0.005 | 0.0000 |
| VASP | r2scan+rvv10 (spin) | 600 | K1 | 75.105 | 16 | −8.14689 | 0.002 | 0.0000 |
| VASP | r2scan+rvv10 | 600 | K1 | 75.119 | 56 | −8.15328 | −0.009 | 0.0000 |
| VASP | r2scan+rvv10 (spin) | 500 | N6Ti5Li1 | 9.337 | 15 | −155.30776 |  | 0.1949 |
| VASP | r2scan+rvv10 | 600 | N6Ti5Li1 | 9.235 | 27 | −155.40830 | −0.025 | 0.0166 |
| VASP | r2scan+rvv10 (spin) | 500 | N6Ti5Li1 | 9.235 | 68 | −155.31784 |  | 0.0808 |
| VASP | r2scan+rvv10 | 500 | N6Ti5Li1 | 9.235 | 68 | −155.31784 |  | 0.0805 |
| VASP | r2scan+rvv10 | 600 | N6Ti5Li1 | 9.235 | 150 | −155.38580 | 0.019 | 0.0322 |
